# A comparison of methods: KY6AgAuBr21 (part 2 of 2)

The nominal charges in KY6AgAuBr21 are K +1, Y +3, Ag +1, Au +1 and Br -1.

VASP's OUTCAR for polymorph F3, relaxed in r2SCAN+rVV10
  FREE ENERGIE OF THE ION-ELECTRON SYSTEM (eV)
  ---------------------------------------------------
  free  energy   TOTEN  =     -1053.59025210 eV
  energy  without entropy=    -1053.59025210  energy(sigma->0) =    -1053.59025210
  in kB      -0.72572    -0.59923    -0.59440     0.12626    -0.03031    -0.04620
  external pressure =       -0.64 kB  Pullay stress =        0.00 kB
 VOLUME and BASIS-vectors are now :
 -----------------------------------------------------------------------------
  energy-cutoff  :      600.00
  volume of cell :     2038.31
      direct lattice vectors                 reciprocal lattice vectors
    10.916316779 -0.035837037  0.060009081     0.091581696 -0.020280984 -0.007692370
     2.649475158 11.946368414  0.046711271     0.000318107  0.083667792 -0.007901356
     1.638495117  1.469971283 15.631554066    -0.000352530 -0.000172164  0.064026308
  length of vectors
    10.916540542 12.236732359 15.785783615     0.094115343  0.084040657  0.064027510

VASP's OUTCAR for AgBr, relaxed in r2SCAN+D3(BJ)
  FREE ENERGIE OF THE ION-ELECTRON SYSTEM (eV)
  ---------------------------------------------------
  free  energy   TOTEN  =       -33.78436775 eV
  energy  without entropy=      -33.78436775  energy(sigma->0) =      -33.78436775
 Edisp (eV)   -0.34212
  in kB      -3.78227    -3.78227    -3.78227     0.00000    -0.00000    -0.00000
  external pressure =       -3.78 kB  Pullay stress =        0.00 kB
 VOLUME and BASIS-vectors are now :
 -----------------------------------------------------------------------------
  energy-cutoff  :      600.00
  volume of cell :       47.21
      direct lattice vectors                 reciprocal lattice vectors
     0.000000000  2.868663875  2.868663875    -0.174297172  0.174297172  0.174297172
     2.868663875  0.000000000  2.868663875     0.174297172 -0.174297172  0.174297172
     2.868663875  2.868663875  0.000000000     0.174297172  0.174297172 -0.174297172
  length of vectors
     4.056903357  4.056903357  4.056903357     0.301891557  0.301891557  0.301891557

VASP's OUTCAR for AgBr, relaxed in r2SCAN+D4
  FREE ENERGIE OF THE ION-ELECTRON SYSTEM (eV)
  ---------------------------------------------------
  free  energy   TOTEN  =       -33.70945062 eV
  energy  without entropy=      -33.70945062  energy(sigma->0) =      -33.70945062
  Edisp (eV):   -0.26498
  in kB      -3.82500    -3.82500    -3.82500     0.00000    -0.00000    -0.00000
  external pressure =       -3.82 kB  Pullay stress =        0.00 kB
 VOLUME and BASIS-vectors are now :
 -----------------------------------------------------------------------------
  energy-cutoff  :      600.00
  volume of cell :       47.55
      direct lattice vectors                 reciprocal lattice vectors
     0.000000000  2.875462159  2.875462159    -0.173885091  0.173885091  0.173885091
     2.875462159  0.000000000  2.875462159     0.173885091 -0.173885091  0.173885091
     2.875462159  2.875462159  0.000000000     0.173885091  0.173885091 -0.173885091
  length of vectors
     4.066517584  4.066517584  4.066517584     0.301177813  0.301177813  0.301177813

VASP's OUTCAR for AgBr, relaxed in r2SCAN+rVV10
  FREE ENERGIE OF THE ION-ELECTRON SYSTEM (eV)
  ---------------------------------------------------
  free  energy   TOTEN  =       -32.70503825 eV
  energy  without entropy=      -32.70503825  energy(sigma->0) =      -32.70503825
  in kB      -4.05385    -4.05385    -4.05385     0.00000    -0.00000     0.00000
  external pressure =       -4.05 kB  Pullay stress =        0.00 kB
 VOLUME and BASIS-vectors are now :
 -----------------------------------------------------------------------------
  energy-cutoff  :      600.00
  volume of cell :       47.27
      direct lattice vectors                 reciprocal lattice vectors
    -0.000000000  2.869847360  2.869847360    -0.174225294  0.174225294  0.174225294
     2.869847360 -0.000000000  2.869847360     0.174225294 -0.174225294  0.174225294
     2.869847360  2.869847360 -0.000000000     0.174225294  0.174225294 -0.174225294
  length of vectors
     4.058577058  4.058577058  4.058577058     0.301767061  0.301767061  0.301767061

VASP's OUTCAR for Au, relaxed in r2SCAN+D3(BJ)
  FREE ENERGIE OF THE ION-ELECTRON SYSTEM (eV)
  ---------------------------------------------------
  free  energy   TOTEN  =       -50.19988964 eV
  energy  without entropy=      -50.19871624  energy(sigma->0) =      -50.19930294
 Edisp (eV)   -0.31225
  in kB      -0.00327    -0.00327    -0.00327    -0.00000     0.00000    -0.00000
  external pressure =       -0.00 kB  Pullay stress =        0.00 kB
 VOLUME and BASIS-vectors are now :
 -----------------------------------------------------------------------------
  energy-cutoff  :      600.00
  volume of cell :       17.21
      direct lattice vectors                 reciprocal lattice vectors
     0.000000000  2.049155193  2.049155193    -0.244002993  0.244002993  0.244002993
     2.049155193  0.000000000  2.049155193     0.244002993 -0.244002993  0.244002993
     2.049155193  2.049155193  0.000000000     0.244002993  0.244002993 -0.244002993
  length of vectors
     2.897943066  2.897943066  2.897943066     0.422625581  0.422625581  0.422625581

VASP's OUTCAR for Au, relaxed in r2SCAN+D4
  FREE ENERGIE OF THE ION-ELECTRON SYSTEM (eV)
  ---------------------------------------------------
  free  energy   TOTEN  =       -50.11565613 eV
  energy  without entropy=      -50.11439968  energy(sigma->0) =      -50.11502791
  Edisp (eV):   -0.22613
  in kB       0.03911     0.03911     0.03911     0.00000     0.00000    -0.00000
  external pressure =        0.04 kB  Pullay stress =        0.00 kB
 VOLUME and BASIS-vectors are now :
 -----------------------------------------------------------------------------
  energy-cutoff  :      600.00
  volume of cell :       17.33
      direct lattice vectors                 reciprocal lattice vectors
    -0.000000000  2.053961298  2.053961298    -0.243432045  0.243432045  0.243432045
     2.053961298  0.000000000  2.053961298     0.243432045 -0.243432045  0.243432045
     2.053961298  2.053961298  0.000000000     0.243432045  0.243432045 -0.243432045
  length of vectors
     2.904739924  2.904739924  2.904739924     0.421636671  0.421636671  0.421636671

VASP's OUTCAR for Au, relaxed in r2SCAN+rVV10
  FREE ENERGIE OF THE ION-ELECTRON SYSTEM (eV)
  ---------------------------------------------------
  free  energy   TOTEN  =       -49.42732926 eV
  energy  without entropy=      -49.42616335  energy(sigma->0) =      -49.42674630
  in kB      -0.28777    -0.28777    -0.28777     0.00000    -0.00000    -0.00000
  external pressure =       -0.29 kB  Pullay stress =        0.00 kB
 VOLUME and BASIS-vectors are now :
 -----------------------------------------------------------------------------
  energy-cutoff  :      600.00
  volume of cell :       17.27
      direct lattice vectors                 reciprocal lattice vectors
    -0.000000000  2.051378693  2.051378693    -0.243738517  0.243738517  0.243738517
     2.051378693 -0.000000000  2.051378693     0.243738517 -0.243738517  0.243738517
     2.051378693  2.051378693  0.000000000     0.243738517  0.243738517 -0.243738517
  length of vectors
     2.901087569  2.901087569  2.901087569     0.422167495  0.422167495  0.422167495

VASP's OUTCAR for AgAuBr4, relaxed in r2SCAN+D3(BJ)
  FREE ENERGIE OF THE ION-ELECTRON SYSTEM (eV)
  ---------------------------------------------------
  free  energy   TOTEN  =      -249.96266034 eV
  energy  without entropy=     -249.96266034  energy(sigma->0) =     -249.96266034
 Edisp (eV)   -1.68906
  in kB      -1.71826    -1.79723    -1.60800    -0.00000     0.00000    -0.05675
  external pressure =       -1.71 kB  Pullay stress =        0.00 kB
 VOLUME and BASIS-vectors are now :
 -----------------------------------------------------------------------------
  energy-cutoff  :      600.00
  volume of cell :      333.55
      direct lattice vectors                 reciprocal lattice vectors
    -0.000000000 -4.174356723  0.000000000    -0.075646668 -0.239557869 -0.039276386
    -6.613874068  2.087178362  0.008084661    -0.151192156  0.000000000  0.004220500
    -0.337232722  2.087178362-12.080782283    -0.000101180 -0.000000000 -0.082773272
  length of vectors
     4.174356723  6.935395379 12.264393176     0.254269592  0.151251052  0.082773334

VASP's OUTCAR for AgAuBr4, relaxed in r2SCAN+D4
  FREE ENERGIE OF THE ION-ELECTRON SYSTEM (eV)
  ---------------------------------------------------
  free  energy   TOTEN  =      -249.63864207 eV
  energy  without entropy=     -249.63864207  energy(sigma->0) =     -249.63864207
  Edisp (eV):   -1.34752
  in kB      -1.80096    -1.76952    -1.63823     0.00000     0.00000     0.01569
  external pressure =       -1.74 kB  Pullay stress =        0.00 kB
 VOLUME and BASIS-vectors are now :
 -----------------------------------------------------------------------------
  energy-cutoff  :      600.00
  volume of cell :      337.51
      direct lattice vectors                 reciprocal lattice vectors
    -0.000000000 -4.190797976  0.000000000    -0.075190608 -0.238618040 -0.039049520
    -6.648415849  2.095398988 -0.002601141    -0.150413513  0.000000000  0.004452391
    -0.358580650  2.095398988-12.113800558     0.000032298 -0.000000000 -0.082551432
  length of vectors
     4.190797976  6.970806050 12.298920317     0.253213470  0.150479396  0.082551438

VASP's OUTCAR for AgAuBr4, relaxed in r2SCAN+rVV10
  FREE ENERGIE OF THE ION-ELECTRON SYSTEM (eV)
  ---------------------------------------------------
  free  energy   TOTEN  =      -244.44732812 eV
  energy  without entropy=     -244.44732812  energy(sigma->0) =     -244.44732812
  in kB      -1.65398    -1.87213    -1.69710     0.00000     0.00000    -0.05519
  external pressure =       -1.74 kB  Pullay stress =        0.00 kB
 VOLUME and BASIS-vectors are now :
 -----------------------------------------------------------------------------
  energy-cutoff  :      600.00
  volume of cell :      331.34
      direct lattice vectors                 reciprocal lattice vectors
    -0.000000000 -4.147854071  0.000000000    -0.075777748 -0.241088520 -0.038835506
    -6.614521133  2.073927035  0.031762645    -0.151157876  0.000000000  0.005132814
    -0.410018552  2.073927035-12.074767905    -0.000397620 -0.000000000 -0.082803825
  length of vectors
     4.147854071  6.932104445 12.258438258     0.255683668  0.151244998  0.082804780

VASP's OUTCAR for YBr3, relaxed in r2SCAN+D3(BJ)
  FREE ENERGIE OF THE ION-ELECTRON SYSTEM (eV)
  ---------------------------------------------------
  free  energy   TOTEN  =      -138.36479658 eV
  energy  without entropy=     -138.36479658  energy(sigma->0) =     -138.36479658
 Edisp (eV)   -0.88999
  in kB      -0.14351    -0.14351    -0.13707     0.00002    -0.00000    -0.00000
  external pressure =       -0.14 kB  Pullay stress =        0.00 kB
 VOLUME and BASIS-vectors are now :
 -----------------------------------------------------------------------------
  energy-cutoff  :      600.00
  volume of cell :      277.28
      direct lattice vectors                 reciprocal lattice vectors
    -3.542669150  6.136082962  0.000000000    -0.141136521  0.081485209  0.052265979
     3.542669150  6.136082962  0.000000000     0.141136521  0.081485209  0.052265979
    -0.000000000  4.090721975 -6.377634887     0.000000000  0.000000000 -0.156797938
  length of vectors
     7.085338300  7.085338300  7.576822093     0.171146398  0.171146398  0.156797938

VASP's OUTCAR for YBr3, relaxed in r2SCAN+D4
  FREE ENERGIE OF THE ION-ELECTRON SYSTEM (eV)
  ---------------------------------------------------
  free  energy   TOTEN  =      -138.12646189 eV
  energy  without entropy=     -138.12646189  energy(sigma->0) =     -138.12646189
  Edisp (eV):   -0.63953
  in kB      -0.17906    -0.17906    -0.07934     0.00002     0.00000    -0.00000
  external pressure =       -0.15 kB  Pullay stress =        0.00 kB
 VOLUME and BASIS-vectors are now :
 -----------------------------------------------------------------------------
  energy-cutoff  :      600.00
  volume of cell :      281.56
      direct lattice vectors                 reciprocal lattice vectors
    -3.555436575  6.158196791  0.000000000    -0.140629706  0.081192599  0.051842676
     3.555436575  6.158196791  0.000000000     0.140629706  0.081192599  0.051842676
     0.000000000  4.105464527 -6.429709212     0.000000000  0.000000000 -0.155528029
  length of vectors
     7.110873149  7.110873149  7.628630253     0.170460011  0.170460011  0.155528029

VASP's OUTCAR for YBr3, relaxed in r2SCAN+rVV10
  FREE ENERGIE OF THE ION-ELECTRON SYSTEM (eV)
  ---------------------------------------------------
  free  energy   TOTEN  =      -135.65189663 eV
  energy  without entropy=     -135.65189663  energy(sigma->0) =     -135.65189663
  in kB      -0.17306    -0.17306    -0.18175    -0.00002     0.00000     0.00000
  external pressure =       -0.18 kB  Pullay stress =        0.00 kB
 VOLUME and BASIS-vectors are now :
 -----------------------------------------------------------------------------
  energy-cutoff  :      600.00
  volume of cell :      274.63
      direct lattice vectors                 reciprocal lattice vectors
     3.535002121  6.122803279  0.000000000     0.141442631  0.081661941  0.052540709
    -3.535002121  6.122803279  0.000000000    -0.141442631  0.081661941  0.052540709
     0.000000000 -4.081868852  6.344286926     0.000000000 -0.000000000  0.157622127
  length of vectors
     7.070004242  7.070004242  7.543979714     0.171566945  0.171566945  0.157622127

VASP's OUTCAR for KAuBr4, relaxed in r2SCAN+D3(BJ)
  FREE ENERGIE OF THE ION-ELECTRON SYSTEM (eV)
  ---------------------------------------------------
  free  energy   TOTEN  =      -469.11148154 eV
  energy  without entropy=     -469.11148154  energy(sigma->0) =     -469.11148154
 Edisp (eV)   -2.84654
  in kB      -0.34139    -0.48154    -0.21330     0.00000     0.00000    -0.00122
  external pressure =       -0.35 kB  Pullay stress =        0.00 kB
 VOLUME and BASIS-vectors are now :
 -----------------------------------------------------------------------------
  energy-cutoff  :      600.00
  volume of cell :      756.25
      direct lattice vectors                 reciprocal lattice vectors
     0.000000000 -6.620436295  0.000000000     0.000000000 -0.151047447  0.000000000
    -9.027889301  0.000000000 -0.010826423    -0.110749238  0.000000000 -0.015530844
     1.774072107  0.000000000-12.650769691     0.000094778  0.000000000 -0.079033283
  length of vectors
     6.620436295  9.027895793 12.774556964     0.151047447  0.111832914  0.079033339

VASP's OUTCAR for KAuBr4, relaxed in r2SCAN+D4
  FREE ENERGIE OF THE ION-ELECTRON SYSTEM (eV)
  ---------------------------------------------------
  free  energy   TOTEN  =      -468.37235012 eV
  energy  without entropy=     -468.37235012  energy(sigma->0) =     -468.37235012
  Edisp (eV):   -2.07749
  in kB      -0.28415    -0.36143    -0.65524     0.00000     0.00000     0.02659
  external pressure =       -0.43 kB  Pullay stress =        0.00 kB
 VOLUME and BASIS-vectors are now :
 -----------------------------------------------------------------------------
  energy-cutoff  :      600.00
  volume of cell :      765.71
      direct lattice vectors                 reciprocal lattice vectors
    -0.000000000 -6.631446510  0.000000000    -0.000000000 -0.150796662  0.000000000
    -9.093742631  0.000000000 -0.007279664    -0.109953300  0.000000000 -0.015520548
     1.792096319 -0.000000000-12.695872875     0.000063046 -0.000000000 -0.078756855
  length of vectors
     6.631446510  9.093745544 12.821731446     0.150796662  0.111043305  0.078756880

VASP's OUTCAR for KAuBr4, relaxed in r2SCAN+rVV10
  FREE ENERGIE OF THE ION-ELECTRON SYSTEM (eV)
  ---------------------------------------------------
  free  energy   TOTEN  =      -459.49156814 eV
  energy  without entropy=     -459.49156814  energy(sigma->0) =     -459.49156814
  in kB      -0.28790     0.16074     0.26107     0.00000     0.00000     0.14981
  external pressure =        0.04 kB  Pullay stress =        0.00 kB
 VOLUME and BASIS-vectors are now :
 -----------------------------------------------------------------------------
  energy-cutoff  :      600.00
  volume of cell :      750.60
      direct lattice vectors                 reciprocal lattice vectors
     0.000000000 -6.596488718  0.000000000     0.000000000 -0.151595802  0.000000000
    -9.008759707  0.000000000  0.042956707    -0.111075368 -0.000000000 -0.015161857
     1.725233039 -0.000000000-12.639011808    -0.000377516 -0.000000000 -0.079171641
  length of vectors
     6.596488718  9.008862122 12.756216074     0.151595802  0.112105394  0.079172541

VASP's OUTCAR for Br2 gas, relaxed in r2SCAN+D3(BJ)
  FREE ENERGIE OF THE ION-ELECTRON SYSTEM (eV)
  ---------------------------------------------------
  free  energy   TOTEN  =       -26.17128034 eV
  energy  without entropy=      -26.17128034  energy(sigma->0) =      -26.17128034
 Edisp (eV)   -0.00913
  in kB       0.00141     0.00018    -0.00228     0.00012    -0.00093     0.00048
  external pressure =       -0.00 kB  Pullay stress =        0.00 kB
 VOLUME and BASIS-vectors are now :
 -----------------------------------------------------------------------------
  energy-cutoff  :      600.00
  volume of cell :     1939.17
      direct lattice vectors                 reciprocal lattice vectors
    12.129760000  0.000000000  0.000000000     0.082441862 -0.000000000 -0.000000000
     0.000000000 12.331460000 -0.000000000    -0.000000000  0.081093399  0.000000000
     0.000000000 -0.000000000 12.964280000    -0.000000000  0.000000000  0.077135020
  length of vectors
    12.129760000 12.331460000 12.964280000     0.082441862  0.081093399  0.077135020

VASP's OUTCAR for Br2 gas, relaxed in r2SCAN+D4
  FREE ENERGIE OF THE ION-ELECTRON SYSTEM (eV)
  ---------------------------------------------------
  free  energy   TOTEN  =       -26.17000990 eV
  energy  without entropy=      -26.17000990  energy(sigma->0) =      -26.17000990
  Edisp (eV):   -0.00786
  in kB       0.00147     0.00021    -0.00237     0.00011    -0.00091     0.00046
  external pressure =       -0.00 kB  Pullay stress =        0.00 kB
 VOLUME and BASIS-vectors are now :
 -----------------------------------------------------------------------------
  energy-cutoff  :      600.00
  volume of cell :     1939.17
      direct lattice vectors                 reciprocal lattice vectors
    12.129760000  0.000000000  0.000000000     0.082441862 -0.000000000 -0.000000000
     0.000000000 12.331460000 -0.000000000    -0.000000000  0.081093399  0.000000000
     0.000000000 -0.000000000 12.964280000    -0.000000000  0.000000000  0.077135020
  length of vectors
    12.129760000 12.331460000 12.964280000     0.082441862  0.081093399  0.077135020

VASP's OUTCAR for Br2 gas, relaxed in r2SCAN+rVV10
  FREE ENERGIE OF THE ION-ELECTRON SYSTEM (eV)
  ---------------------------------------------------
  free  energy   TOTEN  =       -25.52657119 eV
  energy  without entropy=      -25.52657119  energy(sigma->0) =      -25.52657119
  in kB       0.00207     0.00216     0.00386    -0.00071     0.00210    -0.00109
  external pressure =        0.00 kB  Pullay stress =        0.00 kB
 VOLUME and BASIS-vectors are now :
 -----------------------------------------------------------------------------
  energy-cutoff  :      600.00
  volume of cell :     1939.17
      direct lattice vectors                 reciprocal lattice vectors
    12.129760000  0.000000000  0.000000000     0.082441862 -0.000000000 -0.000000000
     0.000000000 12.331460000 -0.000000000    -0.000000000  0.081093399  0.000000000
     0.000000000 -0.000000000 12.964280000    -0.000000000  0.000000000  0.077135020
  length of vectors
    12.129760000 12.331460000 12.964280000     0.082441862  0.081093399  0.077135020
